# Thermal expansion and heat capacity: ZnFeNiI6, polymorph F2

The nominal charges in ZnFeNiI6 are Zn +2, Fe +2, Ni +2 and I -1.

Thermal expansion and heat capacity of polymorph F2, from harmonic phonons in the learned potential
Polymorph F2 is an ensemble of orderings, and the values are those of ordering F2-18 (P1, 36 atoms) alone. It stands for 80% of the weight at 300 K, which is its own and that of any other orderings that weren't calculated and are assigned to it. It is periodic, so disorder among the sites isn't included.
| At 300 K | Value | Error bar | The bar covers |
| --- | --- | --- | --- |
| Volume expansion, first order (10⁻⁶/K) | 69.3 | ±0.6 | supercell, mesh and strain; the two theories |
| Volume expansion, quasi-harmonic over volume (10⁻⁶/K) | 69.4 | ±1.4 | the two theories; the fit's range |
| Grüneisen parameter, αBV/Cv | 0.64 | ±0.01 | supercell, mesh and strain; the two theories |
| Cp (J/(K mol of atoms)) | 24.73 | ±0.01 | supercell, mesh and strain; the expansion's bar |
| Vibrational entropy (J/(K mol of atoms)) | 45.85 | ±0.02 | supercell, mesh and strain |
| Static bulk modulus (GPa) | 11.4 | ±0.1 | supercell, mesh and strain |
| Bulk modulus, quasi-harmonic over volume (GPa) | 10.6 | ±0.1 | the fit's range |
| Cp (J/(g K)) | 0.236 | ±0.001 | supercell, mesh and strain; the expansion's bar |
| Debye temperature of the hot limit, from the mean square frequency (K) | 215 | not calculated | nothing |

Linear expansion of F2 at 300 K, to first order (10⁻⁶/K)
| Run | Along a | Along b | Along c | Least principal value | Middle | Greatest |
| --- | --- | --- | --- | --- | --- | --- |
| Main | 15.2 | 15.1 | 37.4 | 14.6 | 16.6 | 38.1 |
| Repeated with other settings | 15.3 | 14.9 | 37.7 | 14.4 | 16.9 | 38.6 |

Against temperature
| T (K) | Volume expansion, first order (10⁻⁶/K) | Volume expansion, quasi-harmonic over volume (10⁻⁶/K) | Cp, first order (J/(g K)) | Bulk modulus, quasi-harmonic over volume (GPa) |
| --- | --- | --- | --- | --- |
| 100 | 61.2 | 60.9 | 0.195 | 11.2 |
| 200 | 67.9 | 67.9 | 0.228 | 10.9 |
| 300 | 69.3 | 69.4 | 0.236 | 10.6 |
| 400 | 69.8 | 69.9 | 0.240 | 10.2 |
| 600 | 70.2 | 69.4 | 0.245 | 9.7 |

Sources of the error bar on the first-order volume expansion of F2, added in quadrature
| Source | Arithmetic | Change (10⁻⁶/K) |
| --- | --- | --- |
| supercell, mesh and strain | 69.85 − 69.31 | 0.54 |
| the two theories | 69.44 − 69.31 | 0.13 |

Limits and warnings
No bar covers anharmonicity beyond the quasi-harmonic level or the functional's error.
The potential has no spins, so magnetic order, its heat capacity and its coupling to the lattice are left out.
In F2 43% of the rms force at 600 K isn't harmonic, so its values at that temperature and above are rough.
No separate long-range electric term is added to the phonons, so the splitting of longitudinal from transverse optical modes is missing at Γ and rough near it.
Values above room temperature assume that the phase survives.

Wall time and hardware
The relaxation and the phonons at rest, under strain and at each volume, with their tests, in the learned potential, for F2 (36 atoms in the cell): 12 s on one H100 and 20 CPU cores, both shared with up to five other calculations.
